# Thermodynamic integration for F2-1: Na13Li5Cu4Ag2Cl24

Its self-consistent runs, the preliminary ones and those for corrections included. Energies and band edges depend on the cutoff and k-points, and different programs and functionals share no zero
| Program | Functional | Cutoff (eV) | Cell | Å³/atom | k-points | Energy (eV) | Pressure (GPa) | Largest force (eV/Å) |
| --- | --- | --- | --- | --- | --- | --- | --- | --- |
| VASP | r2scan+rvv10 | 600 | Na13Li5Ag2Cu4Cl24 | 20.030 | 7 | −363.35591 | 0.093 | 0.0221 |
| VASP | r2scan+rvv10 | 600 | Na26Li10Ag4Cu8Cl48 | 25.205 | 2 | −711.72239 | −0.601 | 1.4335 |
| VASP | r2scan+rvv10 | 600 | Na26Li10Ag4Cu8Cl48 | 22.191 | 3 | −716.73867 | −0.654 | 1.5502 |
| VASP | r2scan+rvv10 | 600 | Na26Li10Ag4Cu8Cl48 | 28.341 | 2 | −701.51017 | −0.538 | 2.3548 |
| VASP | r2scan+rvv10 | 600 | Na26Li10Ag4Cu8Cl48 | 20.314 | 3 | −724.75949 | −0.105 | 0.6917 |
| VASP | r2scan+rvv10 | 600 | Na26Li10Ag4Cu8Cl48 | 26.252 | 2 | −704.78409 | −0.657 | 1.7738 |
| VASP | r2scan+rvv10 | 600 | Na26Li10Ag4Cu8Cl48 | 26.614 | 3 | −705.23938 | −0.747 | 3.7098 |
| VASP | r2scan+rvv10 | 600 | Na26Li10Ag4Cu8Cl48 | 21.795 | 2 | −718.25121 | −0.600 | 1.6189 |
| VASP | r2scan+rvv10 | 600 | Na26Li10Ag4Cu8Cl48 | 26.458 | 2 | −706.58675 | −0.883 | 1.4372 |
| VASP | r2scan+rvv10 | 600 | Na26Li10Ag4Cu8Cl48 | 21.471 | 3 | −720.97092 | −0.475 | 1.6431 |
| VASP | r2scan+rvv10 | 600 | Na26Li10Ag4Cu8Cl48 | 20.550 | 2 | −724.37357 | −0.316 | 0.7904 |
| VASP | r2scan+rvv10 | 600 | Na26Li10Ag4Cu8Cl48 | 20.486 | 3 | −723.02913 | 0.281 | 1.1998 |
| VASP | r2scan+rvv10 | 600 | Na26Li10Ag4Cu8Cl48 | 28.182 | 2 | −701.29979 | −0.421 | 2.6584 |
